# Inelastic neutron scattering: PtPb3Cl10, polymorph S3

The nominal charges in PtPb3Cl10 are Pt +4, Pb +2 and Cl -1.

Inelastic neutron scattering of polymorph S3: peaks of a powder's coherent one-phonon spectrum at 20 K, from the learned potential's phonons, averaged over Q from 2 to 10 1/Å
A peak is a bin, 0.58 meV wide, that stands over three combined standard errors above the dip between it and any higher one. The search starts after the first bin that lies wholly above 0.1 THz, and at most the ten highest are listed.
| Energy (meV) | THz | S (fm² per meV and atom) | Standard error of S over ten batches of directions |
| --- | --- | --- | --- |
| 3.2 | 0.77 | 0.8719 | ±0.0169 |
| 6.6 | 1.61 | 0.8592 | ±0.0150 |
| 7.8 | 1.89 | 0.6491 | ±0.0166 |
| 11.3 | 2.73 | 0.3068 | ±0.0097 |
| 13.6 | 3.28 | 0.3902 | ±0.0073 |
| 15.3 | 3.70 | 0.2105 | ±0.0041 |
| 16.5 | 3.98 | 0.2126 | ±0.0057 |
| 17.6 | 4.26 | 0.3770 | ±0.0049 |
| 20.5 | 4.96 | 0.4183 | ±0.0101 |
| 22.8 | 5.52 | 0.3349 | ±0.0055 |

Limits and warnings
The bars cover the sampling alone. Incoherent scattering, absorption, scattering by several phonons and the modes' widths are left out, as is which Q and E an instrument can reach.
With the force constants interpolated between the supercell's own wave vectors, S3 has imaginary modes down to 0.16i THz, which are left out of any sum that meets them. At q = (−1/14, −1/14, 2/7) in the conventional cell's reciprocal axes, interpolation gives 0.16i THz, and a supercell that holds that wave vector gives 0.26 THz. So that mode is an artefact of the interpolation.
For Pb in S3 48% of the rms force isn't harmonic at 600 K, so that element's motion is rough from there.
No separate long-range electric term is added to the phonons, so the splitting of longitudinal from transverse optical modes is missing at Γ and rough near it.

Wall time and hardware
The phonons, the pair distributions and the neutron spectra together, in the learned potential, for S3 (28 atoms in the cell): 10 s on one H100 and 20 CPU cores, both shared with up to five other calculations.
